# Phonons of Hg in DFT: BaSrHgPbO4

Calculated with VASP (r²SCAN+rVV10) and phonopy.

## The displacements

| Run | Atom | Displacement (Å) | Energy above the undisplaced cell (meV) | Restoring force over displacement (eV/Å²) | Electronic steps |
| --- | --- | --- | --- | --- | --- |
| 1 | Hg 1 | −0.0186 −0.0035 0.0064 | 0.60 | 2.999 | 12 |
| 2 | Hg 1 | 0.0033 −0.0083 −0.0179 | 0.54 | 2.719 | 12 |
| 3 | Hg 1 | −0.0005 −0.0200 0.0013 | 0.50 | 2.529 | 12 |
| 4 | Hg 1 | 0.0186 0.0035 −0.0064 | 0.60 | 2.998 | 12 |
| 5 | Hg 1 | −0.0033 0.0083 0.0179 | 0.54 | 2.720 | 12 |
| 6 | Hg 1 | 0.0005 0.0200 −0.0013 | 0.50 | 2.529 | 12 |

## The run that the report quotes

```
DAV:   6    -0.116855536630E+04    0.53260E-04   -0.98866E-05 25728   0.392E-02    0.397E-02
DAV:   7    -0.116855538920E+04   -0.22900E-04   -0.12735E-05 20240   0.143E-02    0.109E-02
DAV:   8    -0.116855540374E+04   -0.14533E-04   -0.16339E-06 12760   0.801E-03    0.438E-03
DAV:   9    -0.116855540512E+04   -0.13825E-05   -0.53853E-07 10810   0.491E-03    0.241E-03
DAV:  10    -0.116855540336E+04    0.17586E-05   -0.18486E-07 10744   0.358E-03    0.107E-03
DAV:  11    -0.116855540246E+04    0.90200E-06   -0.81721E-08 10604   0.204E-03    0.539E-04
DAV:  12    -0.116855540240E+04    0.53813E-07   -0.47215E-08 10544   0.140E-03
   1 F= -.11685554E+04 E0= -.11685390E+04  d E =-.327541E-01
```

```
  FREE ENERGIE OF THE ION-ELECTRON SYSTEM (eV)
  ---------------------------------------------------
  free  energy   TOTEN  =     -1168.55540240 eV

  energy  without entropy=    -1168.52264830  energy(sigma->0) =    -1168.53902535
 POSITION                                       TOTAL-FORCE (eV/Angst)
 -----------------------------------------------------------------------------------
     -5.40451    -10.89009     -3.49120        -0.060981     -0.007434      0.005931
     -2.46576    -10.96588     -3.48927         0.034319     -0.001219      0.002026
      0.73903     -1.89624     -4.06685        -0.001739      0.000916     -0.001368
     -4.76507     -3.55891     -1.15712        -0.001902      0.000895     -0.001700
     -5.34065     -7.84629     -3.67583        -0.002210      0.005109      0.000602
     -2.38329     -7.91857     -3.68030         0.001605      0.001872      0.000004
      0.57408     -7.99086     -3.68478         0.002161     -0.001752     -0.003091
     -4.93002     -9.65353     -0.77505        -0.002841     -0.001163      0.000116
     -5.25817     -4.79898     -3.86686        -0.002176      0.005153      0.000569
     -2.30081     -4.87126     -3.87134         0.001366     -0.001271     -0.000045
      0.65655     -4.94355     -3.87582        -0.000127      0.000144      0.000177
     -4.84755     -6.60622     -0.96608        -0.000330     -0.000269      0.000186
     -1.97266     -9.72581     -0.77952         0.001349      0.000240      0.000284
     -7.22933     -2.24656      1.55710        -0.000357     -0.000258      0.000135
     -4.27197     -2.31885      1.55262        -0.000098      0.000144      0.000185
     -1.89018     -6.67851     -0.97056         0.001352      0.000211      0.000263
     -7.39428     -8.34118      1.93918        -0.002846     -0.001116      0.000237
     -4.43692     -8.41346      1.93470         0.002210     -0.001800     -0.003189
     -1.80771     -3.63120     -1.16160         0.000486      0.000270     -0.000018
     -7.31181     -5.29387      1.74814        -0.001917      0.000869     -0.001694
     -4.35445     -5.36615      1.74366        -0.001610      0.000949     -0.001409
     -0.00150    -12.27823     -6.20349         0.001523      0.001813     -0.000019
      0.08097     -9.23092     -6.39452         0.031451     -0.001060      0.001852
      0.16345     -6.18362     -6.58556         0.001315     -0.001241     -0.000036
 -----------------------------------------------------------------------------------
    total drift:                               -0.000123     -0.000161      0.000350
```

## Frequencies at the wave vectors that the supercell holds, in THz

(0.500, 0.000, 0.500): 0.09 2.30 3.09

(−0.250, 0.000, 0.250): 0.22 1.86 2.03

(0.375, 0.000, 0.125): 0.33 0.71 2.88

(0.125, 0.000, 0.375): 0.37 0.88 2.60

(−0.125, 0.333, −0.042): 0.45 0.91 2.30

(−0.000, 0.333, 0.333): 0.46 1.39 2.59

(−0.250, −0.333, −0.083): 0.48 1.88 2.17

(−0.125, −0.333, 0.292): 0.95 1.96 2.35

(0.375, −0.333, −0.208): 0.99 2.05 2.69

(0.500, 0.333, −0.167): 1.15 1.96 2.92

(0.375, 0.333, 0.458): 1.31 2.21 2.86

(−0.250, 0.333, −0.417): 1.64 1.94 2.67
